# A search for spin spirals for S73: MnVFeCl8

Its self-consistent runs, the preliminary ones and those for corrections included. Energies and band edges depend on the program, functional, cutoff and k-points. A gap that is reported also takes in k-points off these meshes
| Program | Functional | Cutoff (eV) | Cell | Å³/atom | k-points | Energy (eV) | Band edges on its mesh (eV) | Pressure (GPa) | Largest force (eV/Å) |
| --- | --- | --- | --- | --- | --- | --- | --- | --- | --- |
| Our DFT code | r2scan+rvv10 (spin) | 500 | Mn1Fe1V1Cl8 | 22.971 | 96 | −19983.14886 | 4.0623 4.6091 | −0.402 | 0.2385 |
| Our DFT code | r2scan+rvv10 (spin) | 500 | Mn1Fe1V1Cl8 | 22.971 | 96 | −19981.76045 | 3.8304 4.3336 | −2.418 | 0.7905 |
| Our DFT code | r2scan+rvv10 (spin) | 500 | Mn1Fe1V1Cl8 | 22.971 | 96 | −19983.10923 | 3.9534 4.5503 | −0.360 | 0.1828 |
| Our DFT code | r2scan+rvv10 (spin) | 500 | Mn2Fe2V2Cl16 | 22.971 | 85 | −39966.12477 | 4.0172 4.5473 | −0.171 | 0.1164 |
| Our DFT code | r2scan+rvv10 (spin) | 500 | Mn2Fe2V2Cl16 | 22.971 | 85 | −39966.24933 | 3.9347 4.5858 | −0.377 | 0.1646 |
| Our DFT code | r2scan+rvv10 (spin) | 500 | Mn2Fe2V2Cl16 | 22.971 | 47 | −39966.10683 | 3.9271 4.5562 | −0.184 | 0.0955 |
| Our DFT code | r2scan+rvv10 (spin) | 500 | Mn2Fe2V2Cl16 | 22.971 | 47 | −39966.26525 | 3.8720 4.6288 | −0.390 | 0.1670 |
| Our DFT code | r2scan+rvv10 (spin) | 500 | Mn2Fe2V2Cl16 | 22.971 | 51 | −39966.18327 | 3.9373 4.5542 | −0.277 | 0.1774 |
| Our DFT code | r2scan+rvv10 (spin) | 500 | Mn2Fe2V2Cl16 | 22.971 | 47 | −39966.15656 | 4.0222 4.5966 | −0.169 | 0.1757 |
| Our DFT code | r2scan+rvv10 (spin) | 500 | Mn2Fe2V2Cl16 | 22.971 | 47 | −39966.20934 | 3.9969 4.6005 | −0.330 | 0.1834 |
| Our DFT code | r2scan+rvv10 (spin) | 500 | Mn2Fe2V2Cl16 | 22.971 | 47 | −39966.21821 | 3.9618 4.5554 | −0.289 | 0.2274 |
| Our DFT code | r2scan+rvv10 (spin) | 500 | Mn1Fe1V1Cl8 | 22.971 | 96 | −19983.00715 |  | 0.032 | 0.0197 |
| Our DFT code | r2scan+rvv10 (spin) | 500 | Mn2Fe2V2Cl16 | 22.971 | 51 | −39966.01432 |  | 0.032 | 0.0197 |
| Our DFT code | r2scan+rvv10 (spin) | 500 | Mn2Fe2V2Cl16 | 22.971 | 47 | −39966.01431 |  | 0.032 | 0.0196 |
| Our DFT code | r2scan+rvv10 (spin) | 500 | Mn2Fe2V2Cl16 | 22.971 | 48 | −39966.29096 | 4.0176 4.6469 | −0.393 | 0.2384 |
| Our DFT code | r2scan+rvv10 (spin) | 500 | Mn1Fe1V1Cl8 | 22.971 | 146 | −19983.14886 | 4.0623 4.6054 | −0.402 | 0.2385 |
| Our DFT code | r2scan+rvv10 (spin) | 500 | Mn2Fe2V2Cl16 | 22.971 | 58 | −39966.26257 | 3.8993 4.5906 | −0.385 | 0.1708 |
| Our DFT code | r2scan+rvv10 (spin) | 500 | Mn1Fe1V1Cl8 | 22.971 | 102 | −19983.14887 | 4.0623 4.6054 | −0.402 | 0.2385 |
| Our DFT code | r2scan+rvv10 (spin) | 500 | Mn2Fe2V2Cl16 | 22.971 | 74 | −39966.25383 | 3.9644 4.6212 | −0.383 | 0.1831 |
| Our DFT code | r2scan+rvv10 (spin) | 500 | Mn1Fe1V1Cl8 | 22.971 | 93 | −19983.14886 | 4.0623 4.6054 | −0.402 | 0.2385 |
| Our DFT code | r2scan+rvv10 (spin) | 500 | Mn2Fe2V2Cl16 | 22.971 | 76 | −39966.24842 | 3.9903 4.5946 | −0.379 | 0.1832 |
| Our DFT code | r2scan+rvv10 (spin) | 500 | Mn2Fe2V2Cl16 | 22.971 | 74 | −39966.25036 | 3.9159 4.6229 | −0.377 | 0.1638 |
| Our DFT code | r2scan+rvv10 (spin) | 500 | Mn3Fe3V3Cl24 | 22.971 | 33 | −59949.39589 | 4.0627 4.5766 | −0.384 | 0.2172 |
| Our DFT code | r2scan+rvv10 (non-collinear) | 500 | Mn3Fe3V3Cl24 | 22.971 | 33 | −59949.40433 | 3.9852 4.6284 |  |  |
